# A swap for F1-1: Na5Zn3CuSi3Se3Cl18

Its self-consistent runs, the preliminary ones and those for corrections included. Energies and band edges depend on the cutoff and k-points, and different programs and functionals share no zero. A gap that is reported also takes in k-points off these meshes
| Program | Functional | Cutoff (eV) | Cell | Å³/atom | k-points | Energy (eV) | Band edges on its mesh (eV) | Pressure (GPa) | Largest force (eV/Å) |
| --- | --- | --- | --- | --- | --- | --- | --- | --- | --- |
| Our DFT code | r2scan+rvv10 | 500 | Na5Cu1Zn3Si3Se3Cl18 | 25.262 | 10 | −61929.11468 | 3.2318 6.2224 | 0.059 | 0.0391 |
| Our DFT code | r2scan+rvv10 | 500 | Na5Cu1Zn3Si3Se3Cl18 | 25.351 | 10 | −61929.11719 | 3.2088 6.1906 | −0.000 | 0.0041 |
| Our DFT code | r2scan+rvv10 | 500 | Na5Cu1Zn3Si3Se3Cl18 | 25.351 | 30 | −61929.11730 | 3.2088 6.1906 | −0.000 | 0.0041 |
| Our DFT code | r2scan+rvv10 | 500 | Na10Cu2Zn6Si6Se6Cl36 | 25.351 | 3 | −123857.65896 | 3.0984 6.1557 | 0.129 | 0.0059 |
| Our DFT code | r2scan+rvv10 (spin) | 500 | Na10Cu2Zn6Si6Se6Cl36 | 25.351 | 3 | −123857.65896 | 3.0984 6.1557 | 0.129 | 0.0059 |
| Our DFT code | r2scan+rvv10 | 500 | Cu2Na10Zn6Si6Se6Cl36 | 25.351 | 3 | −123857.62474 | 3.0805 6.1588 | 0.122 | 0.0150 |
| Our DFT code | r2scan+rvv10 (spin) | 500 | Cu2Na10Zn6Si6Se6Cl36 | 25.351 | 3 | −123857.62474 | 3.0805 6.1588 | 0.122 | 0.0150 |
| Our DFT code | r2scan+rvv10 | 500 | Na10Zn6Cu2Si6Se6Cl36 | 25.351 | 3 | −123857.48749 | 3.5044 6.1183 | 0.160 | 0.0159 |
| Our DFT code | r2scan+rvv10 (spin) | 500 | Na10Zn6Cu2Si6Se6Cl36 | 25.351 | 3 | −123857.48749 | 3.5044 6.1183 | 0.160 | 0.0158 |
| Our DFT code | r2scan+rvv10 | 500 | Na5Cu1Zn3Si3Se3Cl18 | 25.351 | 13 | −61929.11727 | 3.2053 6.1906 | −0.000 | 0.0041 |
| Our DFT code | r2scan+rvv10 | 500 | Na5Cu1Zn3Si3Se3Cl18 | 25.351 | 10 | −61929.11719 | 3.2088 6.1906 |  |  |
| Our DFT code | r2scan+rvv10 | 500 | Na5Cu1Zn3Si3Se3Cl18 | 25.351 | 6 | −61929.11620 | 3.2075 6.1907 | 0.000 | 0.0041 |
| Our DFT code | r2scan+rvv10 | 500 | Na10Cu2Zn6Si6Se6Cl36 | 25.351 | 7 | −123857.66111 | 3.1012 6.1557 | 0.128 | 0.0058 |
| Our DFT code | r2scan+rvv10 | 500 | Cu2Na10Zn6Si6Se6Cl36 | 25.351 | 7 | −123857.62684 | 3.0828 6.1588 | 0.122 | 0.0148 |
| Our DFT code | r2scan+rvv10 | 500 | Na10Cu2Zn6Si6Se6Cl36 | 25.351 | 3 | −123858.23204 | 3.2063 6.1907 | −0.001 | 0.0113 |
| Our DFT code | r2scan+rvv10 | 500 | Na10Cu2Zn6Si6Se6Cl36 | 25.351 | 7 | −123858.23418 | 3.2041 6.1906 | −0.002 | 0.0114 |
| Our DFT code | r2scan+rvv10 | 500 | Zn6Na10Cu2Si6Se6Cl36 | 25.351 | 3 | −123856.62160 | 3.1441 5.8283 | 0.128 | 0.0117 |
| Our DFT code | r2scan+rvv10 (spin) | 500 | Zn6Na10Cu2Si6Se6Cl36 | 25.351 | 3 | −123856.62160 | 3.1441 5.8283 | 0.128 | 0.0117 |
| Our DFT code | r2scan+rvv10 | 500 | Zn6Na10Cu2Si6Se6Cl36 | 25.351 | 7 | −123856.62410 | 3.1417 5.8283 | 0.127 | 0.0118 |
| Our DFT code | r2scan+rvv10 | 500 | Na10Cu2Zn6Si6Se6Cl36 | 25.351 | 3 | −123858.23210 | 3.2070 6.1920 | 0.001 | 0.0100 |
